# The study of a defect in HSE06 for S2: LiAgH2O2

Its self-consistent runs, the preliminary ones and those for corrections included. Energies and band edges depend on the cutoff and k-points, and different programs and functionals share no zero. A gap that is reported also takes in k-points off these meshes
| Program | Functional | Cutoff (eV) | Cell | Å³/atom | k-points | Energy (eV) | Band edges on its mesh (eV) | Pressure (GPa) | Largest force (eV/Å) |
| --- | --- | --- | --- | --- | --- | --- | --- | --- | --- |
| Our DFT code | r2scan+rvv10 | 500 | Li4Ag4O8H8 | 9.223 | 18 | −35909.15828 | 6.1913 8.2021 | −0.217 | 0.0415 |
| Our DFT code | r2scan+rvv10 | 500 | Li4Ag4O8H8 | 9.197 | 18 | −35909.16143 | 6.2379 8.2318 | −0.001 | 0.0038 |
| Our DFT code | r2scan+rvv10 | 500 | Li4Ag4O8H8 | 9.197 | 63 | −35909.16136 | 6.2379 8.2318 | −0.001 | 0.0037 |
| Our DFT code | r2scan (the frozen core as stored) | 500 | Li4Ag4O8H8 | 9.197 | 18 | −35919.15344 | 6.2464 8.2759 | 1.050 | 0.0672 |
| Our DFT code | r2scan (the frozen core as stored) | 500 | Li4Ag4O8H8 | 9.197 | 63 | −35919.15337 | 6.2464 8.2759 | 1.050 | 0.0672 |
| Our DFT code | r2scan (the frozen core as stored) | 500 | Li4Ag4O8H8 | 9.197 | 63 | −35919.15337 | 6.2464 8.2759 |  |  |
| Our DFT code | hse06 (the frozen core as stored) | 500 | Li4Ag4O8H8 | 9.197 | 20 | −35864.85644 | 5.5719 8.6031 |  |  |
| Our DFT code | r2scan (the frozen core as stored) | 500 | Li4Ag4O8H8 | 9.197 | 32 | −35919.15339 | 6.2695 8.2759 | 1.050 | 0.0672 |
| VASP | r2scan | 420 | Li4Ag4O8H8 | 9.197 | 32 | −197.79919 |  | −0.850 | 0.1471 |
| VASP | r2scan+rvv10 | 420 | Li4Ag4O8H8 | 9.197 | 32 | −194.53557 |  | −1.871 | 0.2107 |
| Our DFT code | r2scan | 500 | Li4Ag4O8H8 | 9.197 | 18 | −35919.14747 | 6.2494 8.2782 | 1.071 | 0.0638 |
| Our DFT code | r2scan | 500 | Li4Ag4O8H8 | 9.197 | 63 | −35919.14739 | 6.2494 8.2782 | 1.071 | 0.0637 |
| Our DFT code | r2scan | 500 | Li4Ag4O8H8 | 9.197 | 18 | −35919.14747 | 6.2494 8.2782 |  |  |
| Our DFT code | r2scan | 500 | Li4Ag4O8H8 | 9.197 | 26 | −35919.14732 | 6.2494 8.2782 |  |  |

Its other runs
| Program | Run | Functional | Cutoff or basis | Atoms | k-mesh | Charge | Energy (eV) | Levels round the gap (eV) |
| --- | --- | --- | --- | --- | --- | --- | --- | --- |
| VASP | supercell | pbesol | 420 eV | 96 | one point |  | −461.46483 | 2.500 2.527 4.775 5.022 |
| VASP | supercell | pbesol | 420 eV | 96 | one point |  | −459.08419 | 2.657 2.737 4.872 5.065 |
| VASP | supercell | pbesol | 420 eV | 96 | one point | +2 | −464.49756 | 2.477 2.606 2.696 4.920 |
| VASP | supercell | pbesol | 420 eV | 96 | one point | +2 | −464.49914 | 2.478 2.606 2.698 4.920 |
| VASP | supercell | pbesol | 420 eV | 96 | one point | +2 | −464.41484 | 2.449 2.603 2.694 4.897 |
| VASP | supercell | pbesol | 420 eV | 96 | one point | -2 | −450.14500 | 2.625 3.819 4.831 5.022 |
| VASP | supercell | pbesol | 420 eV | 96 | one point | -2 | −450.14345 | 2.623 3.818 4.831 5.018 |
| VASP | supercell | pbesol | 420 eV | 96 | one point | -2 | −450.14227 | 2.624 3.810 4.824 5.020 |
| VASP | supercell | pbesol | 420 eV | 96 | one point | -2 | −450.32052 | 2.711 3.893 4.856 5.044 |
| VASP | supercell | pbesol | 420 eV | 96 | one point | -2 | −450.14230 | 2.626 3.818 4.830 5.023 |
| VASP | supercell | pbesol | 420 eV | 96 | one point | -1 | −454.36807 | 2.676 4.479 4.925 5.084; 2.639 2.704 4.640 4.951 |
| VASP | supercell | pbesol | 420 eV | 96 | one point | -1 | −454.36945 | 2.675 4.473 4.925 5.087; 2.638 2.702 4.636 4.951 |
| VASP | supercell | pbesol | 420 eV | 96 | one point | -1 | −454.36954 | 2.675 4.480 4.928 5.082; 2.639 2.702 4.642 4.954 |
| VASP | supercell | pbesol | 420 eV | 96 | one point | +1 | −461.81468 | 2.616 2.672 4.890 5.080; 2.533 2.659 2.731 4.912 |
| VASP | supercell | pbesol | 420 eV | 96 | one point | +1 | −461.81508 | 2.616 2.671 4.890 5.080; 2.532 2.659 2.731 4.911 |
| VASP | supercell | r2scan+rvv10 | 420 eV | 96 | one point |  | −777.98411 | 2.206 2.243 4.844 5.083 |
| VASP | supercell | r2scan+rvv10 | 420 eV | 96 | one point |  | −792.89129 | 2.376 2.486 4.923 5.145 |
| VASP | supercell | r2scan+rvv10 | 420 eV | 96 | one point | -2 | −783.78420 | 2.357 3.798 4.870 5.079 |
| VASP | supercell | r2scan+rvv10 | 420 eV | 96 | one point | -1 | −788.18299 | 2.409 4.405 4.997 5.140; 2.386 2.454 4.711 5.039 |
